# Phonons of MnF3 in DFT: Zr2Ti2Mn3Fe2Sn3F44

Calculated with VASP (r²SCAN+rVV10) and phonopy.

## The displacements

| Run | Atom | Displacement (Å) | Energy above the undisplaced cell (meV) | Restoring force over displacement (eV/Å²) | Electronic steps |
| --- | --- | --- | --- | --- | --- |
| 1 | F 1 | 0.0114 0.0000 −0.0164 | 1.41 | 2.732 | 23 |
| 2 | F 1 | 0.0178 0.0044 0.0081 | 3.15 | 11.558 | 22 |
| 3 | F 1 | 0.0055 −0.0175 −0.0079 | 1.80 | 4.905 | 23 |
| 4 | F 25 | 0.0114 0.0000 −0.0164 | 2.22 | 7.479 | 22 |
| 5 | F 25 | 0.0178 0.0044 0.0081 | 1.67 | 3.955 | 23 |
| 6 | F 25 | 0.0055 −0.0175 −0.0079 | 2.07 | 5.346 | 22 |
| 7 | F 37 | 0.0114 0.0000 −0.0164 | 2.51 | 7.526 | 22 |
| 8 | F 37 | 0.0178 0.0044 0.0081 | 1.69 | 4.769 | 22 |
| 9 | F 37 | 0.0055 −0.0175 −0.0079 | 4.20 | 15.523 | 22 |
| 10 | Mn 73 | 0.0114 0.0000 −0.0164 | 4.94 | 20.320 | 22 |
| 11 | Mn 73 | 0.0178 0.0044 0.0081 | 5.32 | 22.200 | 22 |
| 12 | Mn 73 | 0.0055 −0.0175 −0.0079 | 7.45 | 33.059 | 22 |
| 13 | Mn 85 | 0.0114 0.0000 −0.0164 | 4.91 | 20.258 | 22 |
| 14 | Mn 85 | 0.0178 0.0044 0.0081 | 5.51 | 23.213 | 22 |
| 15 | Mn 85 | 0.0055 −0.0175 −0.0079 | 4.60 | 18.618 | 22 |
| 16 | F 1 | −0.0114 0.0000 0.0164 | 1.41 | 2.747 | 22 |
| 17 | F 1 | −0.0178 −0.0044 −0.0081 | 3.10 | 11.183 | 22 |
| 18 | F 1 | −0.0055 0.0175 0.0079 | 1.89 | 4.934 | 22 |
| 19 | F 25 | −0.0114 0.0000 0.0164 | 2.52 | 7.518 | 21 |
| 20 | F 25 | −0.0178 −0.0044 −0.0081 | 1.63 | 3.931 | 22 |
| 21 | F 25 | −0.0055 0.0175 0.0079 | 1.78 | 5.324 | 23 |
| 22 | F 37 | −0.0114 0.0000 0.0164 | 2.23 | 7.495 | 23 |
| 23 | F 37 | −0.0178 −0.0044 −0.0081 | 1.94 | 4.769 | 23 |
| 24 | F 37 | −0.0055 0.0175 0.0079 | 3.44 | 14.046 | 21 |
| 25 | Mn 73 | −0.0114 0.0000 0.0164 | 4.94 | 20.328 | 22 |
| 26 | Mn 73 | −0.0178 −0.0044 −0.0081 | 5.33 | 22.206 | 22 |
| 27 | Mn 73 | −0.0055 0.0175 0.0079 | 7.45 | 33.047 | 22 |
| 28 | Mn 85 | −0.0114 0.0000 0.0164 | 4.91 | 20.255 | 23 |
| 29 | Mn 85 | −0.0178 −0.0044 −0.0081 | 5.51 | 23.223 | 23 |
| 30 | Mn 85 | −0.0055 0.0175 0.0079 | 4.60 | 18.627 | 23 |

## The run that the report quotes

```
DAV:  16    -0.862802231453E+03   -0.50462E-03   -0.18691E-03 33896   0.301E-01    0.536E-02
DAV:  17    -0.862802148039E+03    0.83414E-04   -0.16877E-04 34392   0.863E-02    0.301E-02
DAV:  18    -0.862802155283E+03   -0.72439E-05   -0.39384E-05 26456   0.617E-02    0.108E-02
DAV:  19    -0.862802217749E+03   -0.62466E-04   -0.60001E-06 14672   0.372E-02    0.637E-03
DAV:  20    -0.862802205431E+03    0.12318E-04   -0.46128E-06 13104   0.167E-02    0.256E-03
DAV:  21    -0.862802210596E+03   -0.51657E-05   -0.20296E-06 12112   0.155E-02    0.167E-03
DAV:  22    -0.862802213371E+03   -0.27749E-05   -0.13030E-06 11904   0.113E-02
   1 F= -.86280221E+03 E0= -.86280220E+03  d E =-.253129E-04  mag=    96.0000
```

```
  FREE ENERGIE OF THE ION-ELECTRON SYSTEM (eV)
  ---------------------------------------------------
  free  energy   TOTEN  =      -862.80221337 eV

  energy  without entropy=     -862.80218806  energy(sigma->0) =     -862.80220071
 POSITION                                       TOTAL-FORCE (eV/Angst)
 -----------------------------------------------------------------------------------
     11.04808     -6.82247     -3.33055         0.000170     -0.000337     -0.001232
      7.93424     -1.88439      1.15459         0.005535      0.003802      0.010414
     14.16191     -6.82247     -7.81568        -0.013899      0.005011     -0.003127
     11.04808     -1.88439     -3.33055         0.002815      0.000035      0.001035
      6.69173     -4.35343     -3.34720        -0.000658      0.000373     -0.000572
      3.57789      0.58465      1.13794         0.003113      0.000586      0.002202
      9.80557     -4.35343     -7.83233        -0.000459      0.000232      0.000063
      6.69173      0.58465     -3.34720        -0.000505      0.000563      0.000104
      2.33538     -1.88439     -3.36385        -0.000132     -0.000439      0.001357
      2.33538     -6.82247     -3.36385         0.002729      0.004181      0.001372
      5.44922     -1.88439     -7.84899         0.026263     -0.046597      0.001223
      5.44922     -6.82247     -7.84899         0.000809      0.001186      0.000861
     15.71883     -7.99178    -10.05825         0.023916     -0.047225     -0.001015
     12.60499     -3.05370     -5.57311         0.002023      0.003914      0.000544
     12.60499     -7.99178     -5.57311        -0.000891     -0.000827      0.000623
      9.49116     -3.05370     -1.08798         0.000107      0.000808     -0.000058
     11.36249     -5.52274    -10.07490        -0.000936     -0.000147     -0.000554
      8.24865     -0.58465     -5.58977         0.002578      0.000132      0.001552
      8.24865     -5.52274     -5.58977        -0.001100      0.000001     -0.001096
      5.13481     -0.58465     -1.10463        -0.000980      0.000147     -0.000469
      7.00614     -3.05370    -10.09156        -0.014797      0.004586     -0.003914
      7.00614     -7.99178    -10.09156         0.004819      0.003315      0.009694
      3.89230     -3.05370     -5.60642        -0.000759     -0.000884     -0.002237
      3.89230     -7.99178     -5.60642         0.001794     -0.000375      0.000174
      8.30054     -7.18253     -3.30164         0.000985      0.012706     -0.010783
     11.41438     -2.24444     -7.78677         0.002496      0.014300     -0.009378
     11.41438     -7.18253     -7.78677         0.001172      0.011308     -0.008222
      8.30054     -2.24444     -3.30164         0.001613      0.013269     -0.009623
      3.94419     -4.71348     -3.31829         0.001812      0.013828     -0.009770
      7.05803      0.22460     -7.80343         0.005424      0.009577     -0.008873
      7.05803     -4.71348     -7.80343         0.000588      0.015372     -0.011063
      3.94419      0.22460     -3.31829         0.002089      0.011383     -0.007515
      9.54305      0.22460      1.20015        -0.002878      0.014208     -0.004602
     15.77073     -4.71348     -7.77012        -0.001651      0.017305     -0.005654
     12.65689      0.22460     -3.28498         0.003439     -0.002320     -0.015433
     12.65689     -4.71348     -3.28498         0.002596      0.015485     -0.011357
      9.43926     -4.71348     -3.37611        -0.001900      0.012817      0.008260
      6.32542      0.22461      1.10903         0.002230      0.010806      0.011312
     12.55310     -4.71348     -7.86124        -0.002051      0.015342      0.010282
      9.43926      0.22461     -3.37611        -0.001909      0.012196      0.008918
      5.08291     -2.24443     -3.39276        -0.001837      0.012578      0.009013
      5.08291     -7.18252     -3.39276        -0.001412      0.012475      0.008421
      8.19675     -2.24443     -7.87790        -0.004311      0.014303      0.009811
      8.19675     -7.18252     -7.87790        -0.001598      0.013224      0.009524
     13.79561     -7.18252     -3.35946        -0.002393      0.012071      0.009229
     10.68177     -2.24443      1.12568         0.000161      0.014152      0.008720
     16.90945     -7.18252     -7.84459         0.008513     -0.170222     -0.108602
     13.79561     -2.24443     -3.35946         0.000126      0.021994      0.008540
     12.23869     -7.63173     -1.11689        -0.000995     -0.028614      0.003784
     15.35253     -2.69365     -5.60202        -0.005500     -0.008183      0.012945
     15.35253     -7.63173     -5.60202        -0.006522     -0.011399      0.013801
     12.23869     -2.69365     -1.11689        -0.001174     -0.009816      0.006981
      7.88234     -5.16269     -1.13354        -0.003167     -0.010148      0.007453
     10.99618     -0.22460     -5.61868         0.001755     -0.016108      0.009742
     10.99618     -5.16269     -5.61868        -0.001988     -0.011687      0.008814
      7.88234     -0.22460     -1.13354        -0.001681     -0.014103      0.011019
      3.52599     -2.69365     -1.15019        -0.002659     -0.014081      0.010318
      9.75367     -7.63173    -10.12047        -0.001311     -0.011151      0.009143
      6.63983     -2.69365     -5.63533        -0.002796     -0.012799      0.007910
      6.63983     -7.63173     -5.63533        -0.002168     -0.012158      0.008987
     14.21381     -0.22461     -5.52755         0.015221     -0.222655     -0.147437
     14.21381     -5.16269     -5.52755         0.003893     -0.011538     -0.009301
     11.09997     -0.22461     -1.04242         0.001248     -0.013552     -0.008765
     11.09997     -5.16269     -1.04242         0.003736     -0.003896     -0.009438
     12.97130     -7.63174    -10.02934        -0.000806     -0.011286     -0.008106
      9.85746     -2.69365     -5.54420         0.002122     -0.013124     -0.009504
      9.85746     -7.63174     -5.54420         0.001706     -0.013057     -0.008908
      6.74362     -2.69365     -1.05907         0.001944     -0.012463     -0.008496
      8.61495     -5.16269    -10.04599         0.001575     -0.010363     -0.007743
      5.50111     -0.22461     -5.56086         0.005848     -0.014848     -0.006747
      5.50111     -5.16269     -5.56086         0.001724     -0.012792     -0.009670
      2.38727     -0.22461     -1.07572         0.001725     -0.013429     -0.009030
     14.01023      1.21702     -4.45145        -0.161239      0.564173      0.309347
     14.00471     -3.70356     -4.44350        -0.000488     -0.017588     -0.000865
     10.89087      1.23452      0.04163         0.005580      0.007506     -0.007319
     10.89087     -3.70356      0.04163        -0.000568     -0.017377     -0.000786
     12.76220     -6.17261     -8.94529         0.009275     -0.006258      0.003330
      9.64836     -1.23452     -4.46016        -0.004170      0.001553      0.001041
      9.64836     -6.17261     -4.46016         0.000424     -0.000179      0.002417
      6.53452     -1.23452      0.02498        -0.004041     -0.001926     -0.009446
      8.40585     -3.70356     -8.96195         0.009396     -0.006418      0.003534
      8.40585     -8.64165     -8.96195        -0.004005     -0.002191     -0.009327
      5.29201     -3.70356     -4.47681         0.000699     -0.000613      0.002541
      5.29201     -8.64165     -4.47681        -0.003984      0.001125      0.001227
     12.44779     -6.17261     -2.20094        -0.006437     -0.001232      0.009446
      9.33395     -1.23452      2.28420         0.044450     -0.043638     -0.048576
     15.56163     -6.17261     -6.68607         0.043709     -0.043021     -0.047890
     12.44779     -1.23452     -2.20094        -0.006224     -0.001222      0.009452
      8.09144     -3.70356     -2.21759         0.001215     -0.003882      0.002008
      4.97760      1.23452      2.26755         0.006651      0.016337      0.009820
     11.20528     -3.70356     -6.70272        -0.002048     -0.004738     -0.001207
      8.09144      1.23452     -2.21759         0.000584      0.002751     -0.002628
      3.73509     -1.23452     -2.23424         0.000730      0.002693     -0.002608
      3.73509     -6.17261     -2.23424        -0.001858     -0.004707     -0.001121
      6.84893     -1.23452     -6.71938         0.006382      0.015857      0.009657
      6.84893     -6.17261     -6.71938         0.001382     -0.003953      0.002107
 -----------------------------------------------------------------------------------
    total drift:                                0.000353      0.000364      0.001574
```

## Frequencies at the wave vectors that the supercell holds, in THz

(0.000, −0.333, −0.333): 1.93 2.12 3.64 3.92 4.41 5.11 5.44 5.86 6.37 6.65 7.04 7.75 7.85 7.93 8.98 10.34 10.73 12.04 13.04 13.70 15.11 16.14 17.54 17.66

(0.250, −0.333, 0.167): 2.43 2.88 3.82 4.08 4.29 5.14 5.54 5.84 6.12 6.37 6.86 7.18 7.89 8.27 9.17 9.74 10.09 10.98 13.38 14.20 14.64 15.60 17.59 17.94

(0.500, 0.333, 0.333): 2.43 2.86 3.18 4.02 4.27 4.63 5.17 5.83 6.29 6.82 7.69 8.03 8.05 8.40 8.75 9.13 9.77 10.11 13.31 14.66 14.95 15.42 17.78 18.13

(0.250, 0.000, 0.500): 2.82 3.18 3.74 3.87 4.17 5.29 5.37 5.87 6.20 6.39 7.06 7.37 7.96 8.27 9.32 9.84 10.24 10.75 13.20 14.00 14.82 15.41 17.72 17.96

(0.500, 0.000, 0.000): 2.86 3.16 3.46 3.69 4.29 4.52 5.27 5.76 6.77 7.47 7.80 7.82 8.28 8.41 8.62 9.70 9.86 10.80 13.44 13.53 14.99 15.08 17.95 18.13

(0.250, 0.333, −0.167): 3.02 3.25 3.36 3.79 5.06 5.14 5.38 5.50 6.06 6.16 7.24 7.36 8.18 8.38 9.47 9.90 10.79 11.25 13.12 13.57 14.75 14.98 17.66 17.73
